# A search for the first reaction for F1-1: Ca3Sc2P4O16

Its self-consistent runs, the preliminary ones and those for corrections included. Energies and band edges depend on the cutoff and k-points, and different programs and functionals share no zero
| Program | Functional | Cutoff (eV) | Cell | Å³/atom | k-points | Energy (eV) | Pressure (GPa) | Largest force (eV/Å) |
| --- | --- | --- | --- | --- | --- | --- | --- | --- |
| VASP | r2scan+rvv10 (spin) | 500 | Ca3P2O8 | 11.381 | 7 | −140.33340 |  | 0.0481 |
| VASP | r2scan+rvv10 | 600 | Ca3P2O8 | 11.227 | 5 | −140.37692 | −0.016 | 0.0044 |
| VASP | r2scan+rvv10 | 600 | Ca3P2O8 | 11.227 | 28 | −140.37695 | −0.003 | 0.0039 |
| VASP | r2scan+rvv10 (spin) | 500 | Sc2P2O8 | 10.511 | 9 | −129.69092 |  | 0.0733 |
| VASP | r2scan+rvv10 | 600 | Sc2P2O8 | 10.378 | 6 | −129.72901 | 0.046 | 0.0014 |
| VASP | r2scan+rvv10 | 600 | Sc2P2O8 | 10.378 | 27 | −129.72899 | 0.070 | 0.0018 |
| VASP | r2scan+rvv10 (spin) | 500 | Al4O6 | 8.514 | 13 | −95.09788 |  | 0.0292 |
| VASP | r2scan+rvv10 | 600 | Al4O6 | 8.441 | 10 | −95.10422 | 0.030 | 0.0027 |
| VASP | r2scan+rvv10 | 600 | Al4O6 | 8.441 | 32 | −95.10554 | 0.064 | 0.0028 |
| VASP | r2scan+rvv10 (spin) | 500 | Mg1O1 | 9.263 | 16 | −15.89598 |  | 0.0000 |
| VASP | r2scan+rvv10 | 600 | Mg1O1 | 9.173 | 16 | −15.89379 | 0.041 | 0.0000 |
| VASP | r2scan+rvv10 | 600 | Mg1O1 | 9.173 | 47 | −15.89402 | 0.042 | 0.0000 |
| VASP | r2scan+rvv10 (spin) | 500 | Mg2Al4O8 | 9.405 | 8 | −127.36440 |  | 0.0184 |
| VASP | r2scan+rvv10 | 600 | Mg2Al4O8 | 9.365 | 4 | −127.35161 | 0.021 | 0.0004 |
| VASP | r2scan+rvv10 | 600 | Mg2Al4O8 | 9.365 | 16 | −127.35387 | 0.009 | 0.0000 |
| VASP | r2scan+rvv10 (spin) | 500 | Mg8Al16O32 | 9.413 | 4 | −509.05458 |  | 0.1424 |
| VASP | r2scan+rvv10 | 600 | Mg8Al16O32 | 9.357 | 4 | −509.03813 | −0.002 | 0.0118 |
| VASP | r2scan+rvv10 | 600 | Mg8Al16O32 | 9.357 | 8 | −509.03782 | 0.003 | 0.0120 |
| VASP | r2scan+rvv10 (spin) | 500 | Mg6Al12O24 | 9.410 | 7 | −381.70230 |  | 0.1475 |
| VASP | r2scan+rvv10 | 600 | Mg6Al12O24 | 9.354 | 3 | −381.68564 | 0.015 | 0.0094 |
| VASP | r2scan+rvv10 | 600 | Mg6Al12O24 | 9.354 | 13 | −381.68932 | 0.026 | 0.0090 |
| VASP | r2scan+rvv10 (spin) | 500 | Sc6Al2O12 | 11.014 | 6 | −239.67618 |  | 0.1189 |
| VASP | r2scan+rvv10 | 600 | Sc6Al2O12 | 10.898 | 6 | −239.73476 | 0.063 | 0.0097 |
| VASP | r2scan+rvv10 | 600 | Sc6Al2O12 | 10.898 | 20 | −239.73561 | 0.007 | 0.0103 |
| VASP | r2scan+rvv10 (spin) | 500 | Mg6P4O16 | 10.951 | 8 | −227.35536 |  | 0.0565 |
| VASP | r2scan+rvv10 | 600 | Mg6P4O16 | 10.754 | 6 | −227.43663 | −0.002 | 0.0147 |
| VASP | r2scan+rvv10 | 600 | Mg6P4O16 | 10.754 | 28 | −227.43723 | −0.011 | 0.0131 |
| VASP | r2scan+rvv10 (spin) | 500 | Sc16O24 | 11.878 | 4 | −512.31870 |  | 0.0277 |
| VASP | r2scan+rvv10 | 600 | Sc16O24 | 11.799 | 3 | −512.43558 | 0.030 | 0.0024 |
| VASP | r2scan+rvv10 | 600 | Sc16O24 | 11.799 | 8 | −512.43739 | 0.024 | 0.0014 |
